# Inelastic neutron scattering: In2Ni3Si3, polymorph S9

The nominal charges in In2Ni3Si3 are In +3, Ni +2 and Si -4.

Inelastic neutron scattering of polymorph S9: peaks of a powder's coherent one-phonon spectrum at 20 K, from the learned potential's phonons, averaged over Q from 2 to 10 1/Å
A peak is a bin, 0.72 meV wide, that stands over three combined standard errors above the dip between it and any higher one. The search starts after the first bin that lies wholly above 0.1 THz, and at most the ten highest are listed.
| Energy (meV) | THz | S (fm² per meV and atom) | Standard error of S over ten batches of directions |
| --- | --- | --- | --- |
| 8.3 | 2.00 | 0.1453 | ±0.0039 |
| 11.1 | 2.69 | 0.1696 | ±0.0028 |
| 14.7 | 3.56 | 0.2201 | ±0.0066 |
| 19.8 | 4.78 | 0.1085 | ±0.0037 |
| 24.8 | 6.00 | 0.0994 | ±0.0029 |
| 28.4 | 6.87 | 0.0737 | ±0.0023 |
| 29.8 | 7.22 | 0.0735 | ±0.0017 |
| 34.9 | 8.43 | 0.0536 | ±0.0015 |
| 42.1 | 10.17 | 0.0324 | ±0.0013 |
| 45.7 | 11.04 | 0.0569 | ±0.0025 |

Limits and warnings
The bars cover the sampling alone. Incoherent scattering, absorption, scattering by several phonons and the modes' widths are left out, as is which Q and E an instrument can reach.
For In in S9 48% of the rms force isn't harmonic at 600 K, so that element's motion is rough from there.
No separate long-range electric term is added to the phonons, so the splitting of longitudinal from transverse optical modes is missing at Γ and rough near it.
Neutrons are strongly absorbed by natural In, and that absorption is left out.

Wall time and hardware
The phonons, the pair distributions and the neutron spectra together, in the learned potential, for S9 (16 atoms in the cell): 30 s on one H100 and 20 CPU cores, both shared with up to five other calculations.
